# The study of a defect for F1-1: BaCaPb4Br2O5

Its self-consistent runs, the preliminary ones and those for corrections included. Energies and band edges depend on the cutoff and k-points, and different programs and functionals share no zero. A gap that is reported also takes in k-points off these meshes
| Program | Functional | Cutoff (eV) | Cell | Å³/atom | k-points | Energy (eV) | Band edges on its mesh (eV) | Pressure (GPa) | Largest force (eV/Å) |
| --- | --- | --- | --- | --- | --- | --- | --- | --- | --- |
| Our DFT code | r2scan+rvv10 | 500 | Ba4Ca4Pb16O20Br8 | 23.042 | 6 | −255554.75011 | 6.2523 9.1612 | −0.263 | 0.0553 |
| Our DFT code | r2scan+rvv10 | 500 | Ba4Ca4Pb16O20Br8 | 22.805 | 6 | −255554.76416 | 6.3856 9.2982 | −0.001 | 0.0009 |
| Our DFT code | r2scan+rvv10 | 500 | Ba4Ca4Pb16O20Br8 | 22.805 | 15 | −255554.76477 | 6.3758 9.3050 | −0.001 | 0.0009 |
| Our DFT code | r2scan (the frozen core as stored) | 500 | Ba4Ca4Pb16O20Br8 | 22.805 | 6 | −255635.43848 | 6.4085 9.3590 | 1.013 | 0.0235 |
| Our DFT code | r2scan (the frozen core as stored) | 500 | Ba4Ca4Pb16O20Br8 | 22.805 | 15 | −255635.43905 | 6.3985 9.3649 | 1.013 | 0.0235 |
| Our DFT code | r2scan (the frozen core as stored) | 500 | Ba4Ca4Pb16O20Br8 | 22.805 | 15 | −255635.43905 | 6.3985 9.3649 |  |  |
| Our DFT code | hse06 (the frozen core as stored) | 500 | Ba4Ca4Pb16O20Br8 | 22.805 | 3 | −255307.74500 | 6.0625 9.6134 |  |  |
| Our DFT code | r2scan (the frozen core as stored) | 500 | Ba4Ca4Pb16O20Br8 | 22.805 | 9 | −255635.43881 | 6.3986 9.3649 | 1.013 | 0.0235 |
| VASP | r2scan | 420 | Ba4Ca4Pb16O20Br8 | 22.805 | 9 | −1354.70613 |  | 0.613 | 0.1057 |
| VASP | r2scan+rvv10 | 420 | Ba4Ca4Pb16O20Br8 | 22.805 | 9 | −1341.17231 |  | −0.266 | 0.1258 |
| Our DFT code | r2scan | 500 | Ba4Ca4Pb16O20Br8 | 22.805 | 6 | −255635.53277 | 6.4083 9.3583 | 1.006 | 0.0276 |
| Our DFT code | r2scan | 500 | Ba4Ca4Pb16O20Br8 | 22.805 | 15 | −255635.53335 | 6.3984 9.3642 | 1.006 | 0.0276 |
| Our DFT code | r2scan | 500 | Ba4Ca4Pb16O20Br8 | 22.805 | 6 | −255635.53277 | 6.4083 9.3583 |  |  |
| Our DFT code | r2scan | 500 | Ba4Ca4Pb16O20Br8 | 22.805 | 8 | −255635.53304 | 6.3946 9.3661 |  |  |
| VASP | r2scan+rvv10 | 420 | Ba1 | 65.100 | 47 | −26.19049 |  | −0.203 | 0.0000 |
| VASP | r2scan+rvv10 | 420 | Br4 | 33.118 | 34 | −52.22449 |  | −0.710 | 0.0383 |
| VASP | r2scan+rvv10 | 420 | Ca1 | 43.109 | 56 | −6.74479 |  | −0.135 | 0.0000 |
| VASP | r2scan+rvv10 | 420 | Pb1 | 31.126 | 72 | −55.89972 |  | −0.529 | 0.0000 |
| Our DFT code | r2scan+rvv10 (spin) | 500 | Ca1O1 | 13.799 | 20 | −2393.13262 | 7.3954 11.6571 | −1.258 | 0.0000 |
| Our DFT code | r2scan+rvv10 | 500 | Ca1O1 | 13.651 | 16 | −2393.13370 | 7.5152 11.6772 | 0.009 | 0.0000 |
| Our DFT code | r2scan+rvv10 | 500 | Ca1O1 | 13.651 | 56 | −2393.13381 | 7.5150 11.7168 | 0.007 | 0.0000 |
| Our DFT code | r2scan+rvv10 (spin) | 500 | Pb2O2 | 21.230 | 18 | −24971.52284 | 7.4174 9.2391 | −1.245 | 0.0577 |
| Our DFT code | r2scan+rvv10 | 500 | Pb2O2 | 19.870 | 15 | −24971.54483 | 8.2879 9.7909 | −0.002 | 0.0053 |
| Our DFT code | r2scan+rvv10 | 500 | Pb2O2 | 19.870 | 60 | −24971.54659 | 8.2866 9.9353 | −0.011 | 0.0100 |
| Our DFT code | r2scan+rvv10 (spin) | 500 | Ba8Br12O2 | 33.883 | 6 | −82385.90514 | 3.7278 8.6410 | −0.743 | 0.0325 |
| Our DFT code | r2scan+rvv10 | 500 | Ba8Br12O2 | 32.979 | 4 | −82385.95382 | 4.0102 8.9917 | 0.014 | 0.0308 |
| Our DFT code | r2scan+rvv10 | 500 | Ba8Br12O2 | 32.979 | 12 | −82385.95438 | 4.0116 8.9917 | 0.014 | 0.0309 |
| Our DFT code | r2scan+rvv10 (spin) | 500 | Pb26Br12O20 | 25.391 | 6 | −354740.98282 | 5.5466 7.9452 | −1.439 | 0.0668 |
| Our DFT code | r2scan+rvv10 | 500 | Pb26Br12O20 | 23.875 | 4 | −354741.39863 | 6.3595 8.6895 | −0.042 | 0.0420 |
| Our DFT code | r2scan+rvv10 | 500 | Pb26Br12O20 | 23.875 | 13 | −354741.39950 | 6.3532 8.6895 | −0.043 | 0.0418 |
| Our DFT code | r2scan+rvv10 (spin) | 500 | Ca4Pb2O8 | 13.846 | 16 | −35677.97475 | 7.7230 9.6401 | −1.610 | 0.0534 |
| Our DFT code | r2scan+rvv10 | 500 | Ca4Pb2O8 | 13.643 | 12 | −35677.98903 | 7.8899 9.8777 | 0.136 | 0.0302 |
| Our DFT code | r2scan+rvv10 | 500 | Ca4Pb2O8 | 13.643 | 48 | −35677.99001 | 7.9075 9.8777 | 0.140 | 0.0305 |

Its other runs
| Program | Run | Functional | Cutoff or basis | Atoms | k-mesh | Charge | Energy (eV) | Levels round the gap (eV) |
| --- | --- | --- | --- | --- | --- | --- | --- | --- |
| VASP | supercell | pbesol | 300 eV | 104 | one point |  | −572.26263 | 2.025 2.033 4.626 4.629 |
| VASP | supercell | pbesol | 300 eV | 105 | one point | -1 | −570.95424 | 2.180 2.357 4.606 4.668 |
| VASP | supercell | pbesol | 300 eV | 105 | one point | -1 | −570.56963 | 2.175 2.260 4.587 4.633 |
| VASP | supercell | pbesol | 300 eV | 105 | one point | +1 | −575.98400 | 2.132 2.160 2.853 4.692 |
| VASP | supercell | pbesol | 300 eV | 105 | one point | +1 | −575.25332 | 2.110 2.177 2.694 4.646 |
| VASP | supercell | pbesol | 300 eV | 105 | one point | +1 | −575.21018 | 2.152 2.219 3.781 4.654 |
| VASP | supercell | pbesol | 300 eV | 105 | one point | +1 | −575.73239 | 2.136 2.151 4.170 4.522 |
| VASP | supercell | pbesol | 300 eV | 105 | one point | +1 | −575.72818 | 2.137 2.150 4.175 4.497 |
| VASP | supercell | pbesol | 300 eV | 105 | one point |  | −573.42061 | 2.150 2.326 4.649 4.707; 2.110 2.159 2.633 4.654 |
| VASP | supercell | pbesol | 300 eV | 105 | one point |  | −573.41930 | 2.141 2.321 4.660 4.705; 2.111 2.150 2.630 4.666 |
| VASP | supercell | r2scan+rvv10 | 420 eV | 104 | one point |  | −2682.32439 | 2.688 2.692 5.736 5.788 |
| VASP | supercell | r2scan+rvv10 | 420 eV | 105 | one point | -1 | −2691.25164 | 2.877 3.102 5.740 5.789 |
| VASP | supercell | r2scan+rvv10 | 420 eV | 105 | one point | +1 | −2698.00243 | 2.806 2.830 3.919 5.812 |
| VASP | supercell | r2scan+rvv10 | 420 eV | 105 | one point |  | −2694.56928 | 2.831 3.026 5.803 5.830; 2.782 2.841 3.655 5.808 |
| VASP | supercell distorted for a carrier | pbesol | 300 eV | 105 | one point | -1 | −570.42902 | 2.186 3.292 4.616 4.668 |
| VASP | supercell distorted for a carrier | pbesol | 300 eV | 105 | one point | -1 | −570.44318 | 2.189 3.279 4.613 4.668 |
| VASP | supercell distorted for a carrier | pbesol | 300 eV | 105 | one point | -1 | −570.44498 | 2.181 3.279 4.625 4.675 |
| VASP | supercell distorted for a carrier | pbesol | 300 eV | 105 | one point | -1 | −570.41329 | 2.182 3.311 4.620 4.674 |
| VASP | supercell distorted for a carrier | pbesol | 300 eV | 105 | one point | -1 | −570.42800 | 2.192 3.289 4.607 4.666 |
| VASP | supercell distorted for a carrier | r2scan+rvv10 | 420 eV | 105 | one point | -1 | −2690.63913 | 2.885 4.179 5.762 5.776 |
| VASP | supercell | pbesol | 300 eV | 105 | one point | -1 | −570.95673 | 2.168 2.368 4.628 4.675 |
| VASP | supercell | pbesol | 300 eV | 104 | one point |  | −572.25438 | 2.025 2.031 4.613 4.619 |
